# A comparison of methods: Dy5Al2N3F12

The nominal charges in Dy5Al2N3F12 are Dy +3, Al +3, N -3 and F -1.

VASP's OUTCAR for polymorph S1, relaxed in r2SCAN+D3(BJ)
  FREE ENERGIE OF THE ION-ELECTRON SYSTEM (eV)
  ---------------------------------------------------
  free  energy   TOTEN  =      -639.69460459 eV
  energy  without entropy=     -639.69460459  energy(sigma->0) =     -639.69460459
 Edisp (eV)   -3.64633
  in kB      -4.51708    -4.46467    -4.22698     0.03232     0.01300     0.02938
  external pressure =       -4.40 kB  Pullay stress =        0.00 kB
 VOLUME and BASIS-vectors are now :
 -----------------------------------------------------------------------------
  energy-cutoff  :      600.00
  volume of cell :      585.04
      direct lattice vectors                 reciprocal lattice vectors
     5.925618206 -0.007789392 -0.003141154     0.168724026 -0.026167111 -0.000640717
     1.201270741  7.745682491  0.001723127     0.000149129  0.129089683 -0.038791411
     0.642236031  3.829039539 12.744709853     0.000041565 -0.000023903  0.078469015
  length of vectors
     5.925624158  7.838281164 13.322974148     0.170742277  0.134792218  0.078469030

VASP's OUTCAR for polymorph S1, relaxed in r2SCAN+D4
  FREE ENERGIE OF THE ION-ELECTRON SYSTEM (eV)
  ---------------------------------------------------
  free  energy   TOTEN  =      -638.84588164 eV
  energy  without entropy=     -638.84588164  energy(sigma->0) =     -638.84588164
  Edisp (eV):   -2.79556
  in kB      -2.70749    -2.25267    -2.19981     0.01932    -0.04148     0.00745
  external pressure =       -2.39 kB  Pullay stress =        0.00 kB
 VOLUME and BASIS-vectors are now :
 -----------------------------------------------------------------------------
  energy-cutoff  :      600.00
  volume of cell :      585.47
      direct lattice vectors                 reciprocal lattice vectors
     5.927494730 -0.008912490 -0.003348062     0.168665690 -0.026130115 -0.000635466
     1.200190357  7.747000066  0.001465867     0.000172153  0.129062892 -0.038779435
     0.641275746  3.829325492 12.747328893     0.000044280 -0.000021704  0.078452100
  length of vectors
     5.927502376  7.839417648 13.325515458     0.170678943  0.134763141  0.078452115

VASP's OUTCAR for polymorph S1, relaxed in r2SCAN+rVV10
  FREE ENERGIE OF THE ION-ELECTRON SYSTEM (eV)
  ---------------------------------------------------
  free  energy   TOTEN  =      -626.51858339 eV
  energy  without entropy=     -626.51858339  energy(sigma->0) =     -626.51858339
  in kB      -2.28352    -1.75789    -1.91954    -0.00155     0.03224    -0.17356
  external pressure =       -1.99 kB  Pullay stress =        0.00 kB
 VOLUME and BASIS-vectors are now :
 -----------------------------------------------------------------------------
  energy-cutoff  :      600.00
  volume of cell :      581.94
      direct lattice vectors                 reciprocal lattice vectors
     5.923640524  0.013806643 -0.005071116     0.168875108 -0.026080920 -0.000918803
     1.193030683  7.724603173  0.009175123    -0.000335045  0.129554137 -0.038645860
     0.655824623  3.798136140 12.726965406     0.000067531 -0.000103790  0.078600820
  length of vectors
     5.923658784  7.816194763 13.297804048     0.170879667  0.135195744  0.078600918

VASP's OUTCAR for polymorph S2, relaxed in r2SCAN+D3(BJ)
  FREE ENERGIE OF THE ION-ELECTRON SYSTEM (eV)
  ---------------------------------------------------
  free  energy   TOTEN  =      -639.34427558 eV
  energy  without entropy=     -639.34427558  energy(sigma->0) =     -639.34427558
 Edisp (eV)   -3.65782
  in kB      -2.47283    -2.54565    -2.50061    -0.02014    -0.01841     0.01479
  external pressure =       -2.51 kB  Pullay stress =        0.00 kB
 VOLUME and BASIS-vectors are now :
 -----------------------------------------------------------------------------
  energy-cutoff  :      600.00
  volume of cell :      582.40
      direct lattice vectors                 reciprocal lattice vectors
     5.557541337  0.001935392  0.003548041     0.179939841 -0.011726138 -0.000115758
     0.507408407  7.786295145 -0.001563615    -0.000023112  0.128425494 -0.033851403
     0.239839562  3.547525008 13.458440719    -0.000047440  0.000018012  0.074298910
  length of vectors
     5.557542806  7.802810892 13.920204139     0.180321552  0.132811993  0.074298928

VASP's OUTCAR for polymorph S2, relaxed in r2SCAN+D4
  FREE ENERGIE OF THE ION-ELECTRON SYSTEM (eV)
  ---------------------------------------------------
  free  energy   TOTEN  =      -638.49122443 eV
  energy  without entropy=     -638.49122443  energy(sigma->0) =     -638.49122443
  Edisp (eV):   -2.79431
  in kB      -2.37168    -2.49573    -2.41207    -0.01766     0.00345     0.02479
  external pressure =       -2.43 kB  Pullay stress =        0.00 kB
 VOLUME and BASIS-vectors are now :
 -----------------------------------------------------------------------------
  energy-cutoff  :      600.00
  volume of cell :      584.29
      direct lattice vectors                 reciprocal lattice vectors
     5.561597567  0.002245217  0.005389775     0.179809352 -0.011718742 -0.000175151
     0.508210045  7.797866068 -0.001490637    -0.000018998  0.128234986 -0.033814951
     0.244660024  3.552638620 13.472381432    -0.000071937  0.000018877  0.074222256
  length of vectors
     5.561600632  7.814409440 13.935069470     0.180190906  0.132618487  0.074222293

VASP's OUTCAR for polymorph S2, relaxed in r2SCAN+rVV10
  FREE ENERGIE OF THE ION-ELECTRON SYSTEM (eV)
  ---------------------------------------------------
  free  energy   TOTEN  =      -626.18765818 eV
  energy  without entropy=     -626.18765818  energy(sigma->0) =     -626.18765818
  in kB      -3.24677    -2.84184    -3.18617     0.05454    -0.05660    -0.07416
  external pressure =       -3.09 kB  Pullay stress =        0.00 kB
 VOLUME and BASIS-vectors are now :
 -----------------------------------------------------------------------------
  energy-cutoff  :      600.00
  volume of cell :      581.36
      direct lattice vectors                 reciprocal lattice vectors
     5.559787559 -0.003110861 -0.002558887     0.179856358 -0.011780724 -0.000082692
     0.509257000  7.774821771  0.000922711     0.000056369  0.128620642 -0.033889927
     0.238288817  3.543553186 13.449055805     0.000034217 -0.000011066  0.074356971
  length of vectors
     5.559789018  7.791482344 13.910091760     0.180241787  0.133010525  0.074356980

VASP's OUTCAR for polymorph S3, relaxed in r2SCAN+D3(BJ)
  FREE ENERGIE OF THE ION-ELECTRON SYSTEM (eV)
  ---------------------------------------------------
  free  energy   TOTEN  =      -639.11810330 eV
  energy  without entropy=     -639.11810330  energy(sigma->0) =     -639.11810330
 Edisp (eV)   -3.53103
  in kB      -2.40627    -2.37485    -2.32956     0.02012    -0.01711     0.02741
  external pressure =       -2.37 kB  Pullay stress =        0.00 kB
 VOLUME and BASIS-vectors are now :
 -----------------------------------------------------------------------------
  energy-cutoff  :      600.00
  volume of cell :      602.05
      direct lattice vectors                 reciprocal lattice vectors
     5.359912693  0.000901119  0.001565498     0.186569933  0.000633342  0.000559769
    -0.026383765  7.771604448  0.000598969    -0.000029175  0.128671469  0.025824833
    -0.033516234 -2.900763665 14.452931839    -0.000020207 -0.000005401  0.069188983
  length of vectors
     5.359912997  7.771649256 14.741193707     0.186571848  0.131237456  0.069188986

VASP's OUTCAR for polymorph S3, relaxed in r2SCAN+D4
  FREE ENERGIE OF THE ION-ELECTRON SYSTEM (eV)
  ---------------------------------------------------
  free  energy   TOTEN  =      -638.29736791 eV
  energy  without entropy=     -638.29736791  energy(sigma->0) =     -638.29736791
  Edisp (eV):   -2.70244
  in kB      -2.35439    -2.34630    -2.28567     0.01650    -0.02371     0.02297
  external pressure =       -2.33 kB  Pullay stress =        0.00 kB
 VOLUME and BASIS-vectors are now :
 -----------------------------------------------------------------------------
  energy-cutoff  :      600.00
  volume of cell :      603.56
      direct lattice vectors                 reciprocal lattice vectors
     5.364096316  0.001033959  0.001426946     0.186424420  0.000628227  0.000563939
    -0.026212823  7.776912049  0.001855563    -0.000031642  0.128579484  0.025777220
    -0.033990614 -2.900411662 14.467516542    -0.000018383 -0.000016553  0.069117002
  length of vectors
     5.364096606  7.776956447 14.755425378     0.186426332  0.131137904  0.069117006

VASP's OUTCAR for polymorph S3, relaxed in r2SCAN+rVV10
  FREE ENERGIE OF THE ION-ELECTRON SYSTEM (eV)
  ---------------------------------------------------
  free  energy   TOTEN  =      -625.94102127 eV
  energy  without entropy=     -625.94102127  energy(sigma->0) =     -625.94102127
  in kB      -2.19875    -2.14775    -2.30317     0.04583    -0.03429     0.01548
  external pressure =       -2.22 kB  Pullay stress =        0.00 kB
 VOLUME and BASIS-vectors are now :
 -----------------------------------------------------------------------------
  energy-cutoff  :      600.00
  volume of cell :      601.15
      direct lattice vectors                 reciprocal lattice vectors
     5.358712761  0.005681175  0.006178771     0.186610109  0.000863292  0.000829512
    -0.035912720  7.767620980 -0.004878969    -0.000166221  0.128754967  0.025774161
    -0.050829238 -2.891452735 14.443940434    -0.000079883  0.000043122  0.069241536
  length of vectors
     5.358719335  7.767705531 14.730597333     0.186613949  0.131309468  0.069241596

VASP's OUTCAR for polymorph S4, relaxed in r2SCAN+D3(BJ)
  FREE ENERGIE OF THE ION-ELECTRON SYSTEM (eV)
  ---------------------------------------------------
  free  energy   TOTEN  =      -639.26231338 eV
  energy  without entropy=     -639.26231338  energy(sigma->0) =     -639.26231338
 Edisp (eV)   -3.68556
  in kB      -2.57588    -2.63723    -2.77729     0.07513     0.01793     0.00935
  external pressure =       -2.66 kB  Pullay stress =        0.00 kB
 VOLUME and BASIS-vectors are now :
 -----------------------------------------------------------------------------
  energy-cutoff  :      600.00
  volume of cell :      577.53
      direct lattice vectors                 reciprocal lattice vectors
     5.443207711  0.000804540 -0.001694798     0.183717499 -0.017225360 -0.000796475
     0.725448463  7.737176312  0.002425072    -0.000025161  0.129254573 -0.019450732
     0.252953154  2.063768266 13.713885900     0.000022709 -0.000024985  0.072922134
  length of vectors
     5.443208035  7.771111802 13.870608899     0.184524976  0.130709894  0.072922141

VASP's OUTCAR for polymorph S4, relaxed in r2SCAN+D4
  FREE ENERGIE OF THE ION-ELECTRON SYSTEM (eV)
  ---------------------------------------------------
  free  energy   TOTEN  =      -638.39769749 eV
  energy  without entropy=     -638.39769749  energy(sigma->0) =     -638.39769749
  Edisp (eV):   -2.81169
  in kB      -2.50114    -2.56136    -2.65408     0.07532     0.03809     0.02308
  external pressure =       -2.57 kB  Pullay stress =        0.00 kB
 VOLUME and BASIS-vectors are now :
 -----------------------------------------------------------------------------
  energy-cutoff  :      600.00
  volume of cell :      579.32
      direct lattice vectors                 reciprocal lattice vectors
     5.445089970 -0.001575140 -0.001153170     0.183646570 -0.017123704 -0.000808685
     0.722318862  7.746429821  0.004706571     0.000033225  0.129100451 -0.019458018
     0.253507027  2.070121679 13.735317710     0.000015407 -0.000045675  0.072811614
  length of vectors
     5.445090320  7.780034811 13.892754305     0.184444945  0.130558577  0.072811630

VASP's OUTCAR for polymorph S4, relaxed in r2SCAN+rVV10
  FREE ENERGIE OF THE ION-ELECTRON SYSTEM (eV)
  ---------------------------------------------------
  free  energy   TOTEN  =      -626.12332819 eV
  energy  without entropy=     -626.12332819  energy(sigma->0) =     -626.12332819
  in kB      -2.11493    -2.02884    -2.39134    -0.00539    -0.13148    -0.23623
  external pressure =       -2.18 kB  Pullay stress =        0.00 kB
 VOLUME and BASIS-vectors are now :
 -----------------------------------------------------------------------------
  energy-cutoff  :      600.00
  volume of cell :      576.77
      direct lattice vectors                 reciprocal lattice vectors
     5.442123250  0.001157385 -0.003215993     0.183754902 -0.017176268 -0.000949563
     0.722513336  7.730071425 -0.008854832    -0.000039062  0.129346166 -0.019551183
     0.264527652  2.072129247 13.708206055     0.000043084  0.000079522  0.072936154
  length of vectors
     5.442124324  7.763768941 13.866456207     0.184558365  0.130815446  0.072936210

VASP's OUTCAR for polymorph S7, relaxed in r2SCAN+D3(BJ)
  FREE ENERGIE OF THE ION-ELECTRON SYSTEM (eV)
  ---------------------------------------------------
  free  energy   TOTEN  =      -319.48027774 eV
  energy  without entropy=     -319.48027774  energy(sigma->0) =     -319.48027774
 Edisp (eV)   -1.79858
  in kB      -3.22026    -3.31586    -3.15493    -0.05737     0.02886    -0.06350
  external pressure =       -3.23 kB  Pullay stress =        0.00 kB
 VOLUME and BASIS-vectors are now :
 -----------------------------------------------------------------------------
  energy-cutoff  :      600.00
  volume of cell :      294.20
      direct lattice vectors                 reciprocal lattice vectors
     5.223270947  0.009829269  0.002391581     0.191486545 -0.016884674 -0.008423463
     0.578373994  6.559720800 -0.000939276    -0.000281594  0.152468676 -0.011630206
     0.435618508  0.655890248  8.587986486    -0.000053356  0.000021378  0.116442803
  length of vectors
     5.223280743  6.585169271  8.624005299     0.192413991  0.152911864  0.116442818

VASP's OUTCAR for polymorph S7, relaxed in r2SCAN+D4
  FREE ENERGIE OF THE ION-ELECTRON SYSTEM (eV)
  ---------------------------------------------------
  free  energy   TOTEN  =      -319.06034068 eV
  energy  without entropy=     -319.06034068  energy(sigma->0) =     -319.06034068
  Edisp (eV):   -1.37236
  in kB      -3.40386    -3.47510    -3.34656    -0.08208     0.04038    -0.10371
  external pressure =       -3.41 kB  Pullay stress =        0.00 kB
 VOLUME and BASIS-vectors are now :
 -----------------------------------------------------------------------------
  energy-cutoff  :      600.00
  volume of cell :      295.39
      direct lattice vectors                 reciprocal lattice vectors
     5.231063956  0.018513891  0.004285681     0.191233417 -0.017167437 -0.008493161
     0.590113789  6.574599367 -0.002300943    -0.000528977  0.152143946 -0.011588396
     0.440469146  0.655945574  8.591797261    -0.000095531  0.000049309  0.116391216
  length of vectors
     5.231098474  6.601029951  8.628050640     0.192190204  0.152585553  0.116391266

VASP's OUTCAR for polymorph S7, relaxed in r2SCAN+rVV10
  FREE ENERGIE OF THE ION-ELECTRON SYSTEM (eV)
  ---------------------------------------------------
  free  energy   TOTEN  =      -312.90524893 eV
  energy  without entropy=     -312.90524893  energy(sigma->0) =     -312.90524893
  in kB      -3.34092    -3.28413    -3.23688    -0.13359    -0.08235    -0.08079
  external pressure =       -3.29 kB  Pullay stress =        0.00 kB
 VOLUME and BASIS-vectors are now :
 -----------------------------------------------------------------------------
  energy-cutoff  :      600.00
  volume of cell :      293.26
      direct lattice vectors                 reciprocal lattice vectors
     5.217278826 -0.024172478 -0.006872671     0.191578684 -0.017435943 -0.008602236
     0.595727482  6.542707220  0.005860659     0.000692741  0.152789160 -0.011504659
     0.444263321  0.644607010  8.587540130     0.000152849 -0.000118227  0.116448749
  length of vectors
     5.217339350  6.569774984  8.623151024     0.192562724  0.153223250  0.116448909

VASP's OUTCAR for polymorph S6, relaxed in r2SCAN+D3(BJ)
  FREE ENERGIE OF THE ION-ELECTRON SYSTEM (eV)
  ---------------------------------------------------
  free  energy   TOTEN  =      -639.23293510 eV
  energy  without entropy=     -639.23293510  energy(sigma->0) =     -639.23293510
 Edisp (eV)   -3.63212
  in kB      -2.52469    -2.50049    -2.34322    -0.04943    -0.05149     0.02625
  external pressure =       -2.46 kB  Pullay stress =        0.00 kB
 VOLUME and BASIS-vectors are now :
 -----------------------------------------------------------------------------
  energy-cutoff  :      600.00
  volume of cell :      587.53
      direct lattice vectors                 reciprocal lattice vectors
     5.576321264 -0.001149239 -0.002022021     0.179334752  0.009385266  0.008607436
    -0.400003734  7.644627773 -0.001428596     0.000031111  0.130814584  0.011447712
    -0.598419160 -1.206020237 13.782986212     0.000026312  0.000014936  0.072555667
  length of vectors
     5.576321749  7.655085813 13.848584737     0.179786330  0.131314532  0.072555673

VASP's OUTCAR for polymorph S6, relaxed in r2SCAN+D4
  FREE ENERGIE OF THE ION-ELECTRON SYSTEM (eV)
  ---------------------------------------------------
  free  energy   TOTEN  =      -638.38681505 eV
  energy  without entropy=     -638.38681505  energy(sigma->0) =     -638.38681505
  Edisp (eV):   -2.77675
  in kB      -2.52883    -2.50039    -2.23189    -0.07663    -0.06507     0.02804
  external pressure =       -2.42 kB  Pullay stress =        0.00 kB
 VOLUME and BASIS-vectors are now :
 -----------------------------------------------------------------------------
  energy-cutoff  :      600.00
  volume of cell :      589.23
      direct lattice vectors                 reciprocal lattice vectors
     5.579537512 -0.000647583 -0.002727860     0.179231624  0.009362834  0.008616500
    -0.399546262  7.649974978 -0.001638718     0.000020762  0.130722915  0.011433773
    -0.600609798 -1.207389823 13.805240689     0.000035418  0.000017367  0.072439320
  length of vectors
     5.579538216  7.660401886 13.870947798     0.179682725  0.131221996  0.072439330

VASP's OUTCAR for polymorph S6, relaxed in r2SCAN+rVV10
  FREE ENERGIE OF THE ION-ELECTRON SYSTEM (eV)
  ---------------------------------------------------
  free  energy   TOTEN  =      -626.06295691 eV
  energy  without entropy=     -626.06295691  energy(sigma->0) =     -626.06295691
  in kB      -2.42698    -2.34349    -2.26049    -0.01888    -0.01797    -0.02412
  external pressure =       -2.34 kB  Pullay stress =        0.00 kB
 VOLUME and BASIS-vectors are now :
 -----------------------------------------------------------------------------
  energy-cutoff  :      600.00
  volume of cell :      586.18
      direct lattice vectors                 reciprocal lattice vectors
     5.578066853  0.011243562 -0.000099586     0.179254200  0.009689372  0.008580510
    -0.413958139  7.641182086  0.019285927    -0.000263492  0.130825805  0.011777003
    -0.591127103 -1.238795614 13.748036973     0.000001668 -0.000183454  0.072721198
  length of vectors
     5.578078185  7.652411186 13.816387604     0.179720832  0.131355085  0.072721430

VASP's OUTCAR for polymorph S5, relaxed in r2SCAN+D3(BJ)
  FREE ENERGIE OF THE ION-ELECTRON SYSTEM (eV)
  ---------------------------------------------------
  free  energy   TOTEN  =      -639.16399037 eV
  energy  without entropy=     -639.16399037  energy(sigma->0) =     -639.16399037
 Edisp (eV)   -3.61728
  in kB      -2.57277    -2.58693    -2.46476    -0.03554     0.03809     0.04825
  external pressure =       -2.54 kB  Pullay stress =        0.00 kB
 VOLUME and BASIS-vectors are now :
 -----------------------------------------------------------------------------
  energy-cutoff  :      600.00
  volume of cell :      588.18
      direct lattice vectors                 reciprocal lattice vectors
     5.493679577 -0.003010406  0.000653214     0.182032093  0.009679045  0.004818056
    -0.396875504  7.462849252  0.002246004     0.000071109  0.133994997  0.019483386
    -0.268807569 -2.085842892 14.346152822    -0.000008299 -0.000021419  0.069701829
  length of vectors
     5.493680441  7.473395090 14.499486159     0.182352901  0.135404086  0.069701833

VASP's OUTCAR for polymorph S5, relaxed in r2SCAN+D4
  FREE ENERGIE OF THE ION-ELECTRON SYSTEM (eV)
  ---------------------------------------------------
  free  energy   TOTEN  =      -638.31994565 eV
  energy  without entropy=     -638.31994565  energy(sigma->0) =     -638.31994565
  Edisp (eV):   -2.76452
  in kB      -2.56553    -2.54018    -2.44382    -0.02562     0.02178     0.07230
  external pressure =       -2.52 kB  Pullay stress =        0.00 kB
 VOLUME and BASIS-vectors are now :
 -----------------------------------------------------------------------------
  energy-cutoff  :      600.00
  volume of cell :      589.78
      direct lattice vectors                 reciprocal lattice vectors
     5.497656195 -0.004412068  0.001219207     0.181902429  0.009714920  0.004796539
    -0.399063060  7.471456293  0.001239044     0.000103094  0.133844991  0.019484252
    -0.266994634 -2.090013239 14.358535998    -0.000015455 -0.000012375  0.069642895
  length of vectors
     5.497658101  7.482106121 14.512305037     0.182224806  0.135255788  0.069642897

VASP's OUTCAR for polymorph S5, relaxed in r2SCAN+rVV10
  FREE ENERGIE OF THE ION-ELECTRON SYSTEM (eV)
  ---------------------------------------------------
  free  energy   TOTEN  =      -626.02130769 eV
  energy  without entropy=     -626.02130769  energy(sigma->0) =     -626.02130769
  in kB      -2.44372    -2.58581    -2.46267    -0.00612     0.09015    -0.01077
  external pressure =       -2.50 kB  Pullay stress =        0.00 kB
 VOLUME and BASIS-vectors are now :
 -----------------------------------------------------------------------------
  energy-cutoff  :      600.00
  volume of cell :      587.21
      direct lattice vectors                 reciprocal lattice vectors
     5.493448248  0.004711462 -0.003402779     0.182029623  0.009732798  0.004752235
    -0.399159852  7.458883935  0.013278678    -0.000102696  0.134027603  0.019781393
    -0.260957111 -2.114708716 14.326723416     0.000043330 -0.000121911  0.069782425
  length of vectors
     5.493451322  7.469568559 14.484305140     0.182351569  0.135479565  0.069782545

VASP's OUTCAR for polymorph S21, relaxed in r2SCAN+D3(BJ)
  FREE ENERGIE OF THE ION-ELECTRON SYSTEM (eV)
  ---------------------------------------------------
  free  energy   TOTEN  =      -638.80861789 eV
  energy  without entropy=     -638.80861789  energy(sigma->0) =     -638.80861789
 Edisp (eV)   -3.48030
  in kB      -2.23114    -2.36847    -2.25432     0.00582     0.00792     0.00504
  external pressure =       -2.28 kB  Pullay stress =        0.00 kB
 VOLUME and BASIS-vectors are now :
 -----------------------------------------------------------------------------
  energy-cutoff  :      600.00
  volume of cell :      611.17
      direct lattice vectors                 reciprocal lattice vectors
     5.315816262 -0.000943808  0.000532127     0.188117514 -0.004943963 -0.005275331
     0.205690414  7.824824873  0.001577580     0.000024514  0.127801415 -0.018214884
     0.467088088  2.094129221 14.693704622    -0.000006815 -0.000013542  0.068058503
  length of vectors
     5.315816372  7.827528047 14.849528746     0.188256397  0.129092929  0.068058505

VASP's OUTCAR for polymorph S21, relaxed in r2SCAN+D4
  FREE ENERGIE OF THE ION-ELECTRON SYSTEM (eV)
  ---------------------------------------------------
  free  energy   TOTEN  =      -638.00771379 eV
  energy  without entropy=     -638.00771379  energy(sigma->0) =     -638.00771379
  Edisp (eV):   -2.67142
  in kB      -2.19705    -2.34533    -2.17645    -0.01799     0.00182     0.02618
  external pressure =       -2.24 kB  Pullay stress =        0.00 kB
 VOLUME and BASIS-vectors are now :
 -----------------------------------------------------------------------------
  energy-cutoff  :      600.00
  volume of cell :      612.78
      direct lattice vectors                 reciprocal lattice vectors
     5.320380080 -0.001076058  0.002014520     0.187957513 -0.004936599 -0.005322489
     0.205673409  7.830118787  0.000696588     0.000032714  0.127712741 -0.018179730
     0.471531587  2.093773047 14.709619735    -0.000025743 -0.000005372  0.067984313
  length of vectors
     5.320380570  7.832819559 14.865367145     0.188097649  0.129000186  0.067984318

VASP's OUTCAR for polymorph S21, relaxed in r2SCAN+rVV10
  FREE ENERGIE OF THE ION-ELECTRON SYSTEM (eV)
  ---------------------------------------------------
  free  energy   TOTEN  =      -625.57479580 eV
  energy  without entropy=     -625.57479580  energy(sigma->0) =     -625.57479580
  in kB      -2.33320    -2.42817    -2.72040    -0.09313     0.00179    -0.05969
  external pressure =       -2.49 kB  Pullay stress =        0.00 kB
 VOLUME and BASIS-vectors are now :
 -----------------------------------------------------------------------------
  energy-cutoff  :      600.00
  volume of cell :      610.53
      direct lattice vectors                 reciprocal lattice vectors
     5.313703999 -0.005908642 -0.006116906     0.188180569 -0.005185824 -0.005479474
     0.215703331  7.826302520  0.000976379     0.000121145  0.127773188 -0.018185455
     0.485028264  2.088923833 14.680260873     0.000078402 -0.000010659  0.068117607
  length of vectors
     5.313710805  7.829274553 14.836068027     0.188331739  0.129060889  0.068117653

VASP's OUTCAR for polymorph S8, relaxed in r2SCAN+D3(BJ)
  FREE ENERGIE OF THE ION-ELECTRON SYSTEM (eV)
  ---------------------------------------------------
  free  energy   TOTEN  =      -639.20520461 eV
  energy  without entropy=     -639.20520461  energy(sigma->0) =     -639.20520461
 Edisp (eV)   -3.68456
  in kB      -2.48775    -2.47189    -2.60279     0.02969     0.01043     0.03799
  external pressure =       -2.52 kB  Pullay stress =        0.00 kB
 VOLUME and BASIS-vectors are now :
 -----------------------------------------------------------------------------
  energy-cutoff  :      600.00
  volume of cell :      577.00
      direct lattice vectors                 reciprocal lattice vectors
     5.533439031 -0.000456906  0.000658300     0.180718040 -0.020324515 -0.002341092
     0.872537559  7.758226676  0.000463164     0.000012973  0.128895145 -0.019582773
     0.403763721  2.041957129 13.440567957    -0.000008852 -0.000003446  0.074402407
  length of vectors
     5.533439090  7.807137962 13.600789722     0.181872418  0.130374244  0.074402408

VASP's OUTCAR for polymorph S8, relaxed in r2SCAN+D4
  FREE ENERGIE OF THE ION-ELECTRON SYSTEM (eV)
  ---------------------------------------------------
  free  energy   TOTEN  =      -638.33802477 eV
  energy  without entropy=     -638.33802477  energy(sigma->0) =     -638.33802477
  Edisp (eV):   -2.80878
  in kB      -2.42055    -2.39578    -2.53592     0.01678     0.03681     0.05015
  external pressure =       -2.45 kB  Pullay stress =        0.00 kB
 VOLUME and BASIS-vectors are now :
 -----------------------------------------------------------------------------
  energy-cutoff  :      600.00
  volume of cell :      578.49
      direct lattice vectors                 reciprocal lattice vectors
     5.537096379 -0.001434828  0.000966739     0.180595225 -0.020280141 -0.002345208
     0.871743462  7.762715468  0.001596977     0.000036799  0.128820795 -0.019574965
     0.404417045  2.044984993 13.458592649    -0.000012977 -0.000013829  0.074304465
  length of vectors
     5.537096650  7.811510139 13.619076065     0.181745480  0.130299570  0.074304468

VASP's OUTCAR for polymorph S8, relaxed in r2SCAN+rVV10
  FREE ENERGIE OF THE ION-ELECTRON SYSTEM (eV)
  ---------------------------------------------------
  free  energy   TOTEN  =      -626.08063512 eV
  energy  without entropy=     -626.08063512  energy(sigma->0) =     -626.08063512
  in kB      -1.95648    -1.69973    -2.11519    -0.10537    -0.03553     0.00104
  external pressure =       -1.92 kB  Pullay stress =        0.00 kB
 VOLUME and BASIS-vectors are now :
 -----------------------------------------------------------------------------
  energy-cutoff  :      600.00
  volume of cell :      575.96
      direct lattice vectors                 reciprocal lattice vectors
     5.532388596  0.004715875 -0.001999518     0.180770110 -0.020190872 -0.002361614
     0.866396034  7.758172549 -0.010909764    -0.000117010  0.128881583 -0.019782354
     0.405353705  2.059815284 13.417251547     0.000026844  0.000101787  0.074514475
  length of vectors
     5.532390967  7.806407779 13.580492985     0.181909541  0.130391018  0.074514550

VASP's OUTCAR for polymorph S61, relaxed in r2SCAN+D3(BJ)
  FREE ENERGIE OF THE ION-ELECTRON SYSTEM (eV)
  ---------------------------------------------------
  free  energy   TOTEN  =      -638.74020621 eV
  energy  without entropy=     -638.74020621  energy(sigma->0) =     -638.74020621
 Edisp (eV)   -3.46749
  in kB      -2.43328    -2.49758    -2.44236    -0.04940     0.03021    -0.05135
  external pressure =       -2.46 kB  Pullay stress =        0.00 kB
 VOLUME and BASIS-vectors are now :
 -----------------------------------------------------------------------------
  energy-cutoff  :      600.00
  volume of cell :      613.18
      direct lattice vectors                 reciprocal lattice vectors
     5.296920714  0.000196867 -0.001322169     0.188788715 -0.007410543 -0.001967935
     0.307863589  7.843275778 -0.000894030    -0.000009954  0.127495757 -0.020895610
     0.248798760  2.418920614 14.759063968     0.000016912  0.000007059  0.067753532
  length of vectors
     5.296920882  7.849315621 14.958042886     0.188944352  0.129196729  0.067753535

VASP's OUTCAR for polymorph S61, relaxed in r2SCAN+D4
  FREE ENERGIE OF THE ION-ELECTRON SYSTEM (eV)
  ---------------------------------------------------
  free  energy   TOTEN  =      -637.94122506 eV
  energy  without entropy=     -637.94122506  energy(sigma->0) =     -637.94122506
  Edisp (eV):   -2.66041
  in kB      -2.39917    -2.46263    -2.33141    -0.09561     0.11809    -0.03993
  external pressure =       -2.40 kB  Pullay stress =        0.00 kB
 VOLUME and BASIS-vectors are now :
 -----------------------------------------------------------------------------
  energy-cutoff  :      600.00
  volume of cell :      614.90
      direct lattice vectors                 reciprocal lattice vectors
     5.301917151  0.000432551  0.000172698     0.188611690 -0.007412879 -0.002019568
     0.308502927  7.849827442 -0.001269790    -0.000009713  0.127388342 -0.020866875
     0.253308231  2.420079960 14.774014129    -0.000002206  0.000011035  0.067684642
  length of vectors
     5.301917172  7.855887381 14.973057321     0.188768109  0.129086080  0.067684643

VASP's OUTCAR for polymorph S61, relaxed in r2SCAN+rVV10
  FREE ENERGIE OF THE ION-ELECTRON SYSTEM (eV)
  ---------------------------------------------------
  free  energy   TOTEN  =      -625.51024105 eV
  energy  without entropy=     -625.51024105  energy(sigma->0) =     -625.51024105
  in kB      -2.62203    -2.88336    -2.73611     0.04904     0.04488     0.00583
  external pressure =       -2.75 kB  Pullay stress =        0.00 kB
 VOLUME and BASIS-vectors are now :
 -----------------------------------------------------------------------------
  energy-cutoff  :      600.00
  volume of cell :      612.29
      direct lattice vectors                 reciprocal lattice vectors
     5.293680207  0.009266354 -0.046250967     0.188884216 -0.007053205 -0.003734417
     0.294283821  7.844158584  0.069383674    -0.000396097  0.127673009 -0.019756271
     0.377247724  2.285743901 14.763837166     0.000593583 -0.000622104  0.067814216
  length of vectors
     5.293890361  7.849983500 14.944491590     0.189052746  0.129193128  0.067819667

VASP's OUTCAR for AlN, relaxed in r2SCAN+D3(BJ)
  FREE ENERGIE OF THE ION-ELECTRON SYSTEM (eV)
  ---------------------------------------------------
  free  energy   TOTEN  =       -38.95198759 eV
  energy  without entropy=      -38.95198759  energy(sigma->0) =      -38.95198759
 Edisp (eV)   -0.51416
  in kB      -1.23724    -1.23724    -1.12344     0.00000     0.00000     0.00000
  external pressure =       -1.20 kB  Pullay stress =        0.00 kB
 VOLUME and BASIS-vectors are now :
 -----------------------------------------------------------------------------
  energy-cutoff  :      600.00
  volume of cell :       41.14
      direct lattice vectors                 reciprocal lattice vectors
     3.095650846 -0.000000000  0.000000000     0.323033846  0.186503678 -0.000000000
    -1.547825423  2.680912274  0.000000000     0.000000000  0.373007356 -0.000000000
     0.000000000  0.000000000  4.957086021    -0.000000000 -0.000000000  0.201731420
  length of vectors
     3.095650846  3.095650846  4.957086021     0.373007356  0.373007356  0.201731420

VASP's OUTCAR for AlN, relaxed in r2SCAN+D4
  FREE ENERGIE OF THE ION-ELECTRON SYSTEM (eV)
  ---------------------------------------------------
  free  energy   TOTEN  =       -38.90458337 eV
  energy  without entropy=      -38.90458337  energy(sigma->0) =      -38.90458337
  Edisp (eV):   -0.46601
  in kB      -1.36719    -1.36719    -1.21785     0.00000     0.00000    -0.00000
  external pressure =       -1.32 kB  Pullay stress =        0.00 kB
 VOLUME and BASIS-vectors are now :
 -----------------------------------------------------------------------------
  energy-cutoff  :      600.00
  volume of cell :       41.20
      direct lattice vectors                 reciprocal lattice vectors
     3.097019569 -0.000000000  0.000000000     0.322891082  0.186421253 -0.000000000
    -1.548509784  2.682097623  0.000000000     0.000000000  0.372842506 -0.000000000
     0.000000000  0.000000000  4.959807926    -0.000000000 -0.000000000  0.201620711
  length of vectors
     3.097019569  3.097019569  4.959807926     0.372842506  0.372842506  0.201620711

VASP's OUTCAR for AlN, relaxed in r2SCAN+rVV10
  FREE ENERGIE OF THE ION-ELECTRON SYSTEM (eV)
  ---------------------------------------------------
  free  energy   TOTEN  =       -38.05495374 eV
  energy  without entropy=      -38.05495374  energy(sigma->0) =      -38.05495374
  in kB      -1.84870    -1.84870    -0.79794    -0.00000     0.00000     0.00000
  external pressure =       -1.50 kB  Pullay stress =        0.00 kB
 VOLUME and BASIS-vectors are now :
 -----------------------------------------------------------------------------
  energy-cutoff  :      600.00
  volume of cell :       41.40
      direct lattice vectors                 reciprocal lattice vectors
     3.102041973 -0.000000000  0.000000000     0.322368301  0.186119425 -0.000000000
    -1.551020986  2.686447152  0.000000000     0.000000000  0.372238851 -0.000000000
     0.000000000  0.000000000  4.967790000    -0.000000000 -0.000000000  0.201296754
  length of vectors
     3.102041973  3.102041973  4.967790000     0.372238851  0.372238851  0.201296754

